# Phonons of F1-SQS in DFT: Rb3SrCaCdCl9

Calculated with VASP (r²SCAN+rVV10) and phonopy.

## The displacements

| Run | Atom | Displacement (Å) | Energy above the undisplaced cell (meV) | Restoring force over displacement (eV/Å²) | Electronic steps |
| --- | --- | --- | --- | --- | --- |
| 1 | Cl 1 | 0.0200 0.0000 −0.0000 | 0.21 | 1.581 | 18 |
| 2 | Cl 1 | 0.0080 0.0183 0.0000 | 0.42 | 2.287 | 18 |
| 3 | Cl 1 | 0.0005 0.0063 0.0190 | 0.53 | 3.164 | 17 |
| 4 | Cl 2 | 0.0200 0.0000 −0.0000 | 0.90 | 4.610 | 17 |
| 5 | Cl 2 | 0.0080 0.0183 0.0000 | 0.35 | 1.826 | 16 |
| 6 | Cl 2 | 0.0005 0.0063 0.0190 | 0.45 | 1.807 | 18 |
| 7 | Cl 3 | 0.0200 0.0000 −0.0000 | 1.37 | 7.152 | 19 |
| 8 | Cl 3 | 0.0080 0.0183 0.0000 | 1.22 | 2.883 | 17 |
| 9 | Cl 3 | 0.0005 0.0063 0.0190 | 0.17 | 0.457 | 17 |
| 10 | Cl 4 | 0.0200 0.0000 −0.0000 | 0.29 | 1.115 | 16 |
| 11 | Cl 4 | 0.0080 0.0183 0.0000 | 0.91 | 5.068 | 16 |
| 12 | Cl 4 | 0.0005 0.0063 0.0190 | 0.80 | 4.239 | 16 |
| 13 | Cl 5 | 0.0200 0.0000 −0.0000 | 0.26 | 1.400 | 18 |
| 14 | Cl 5 | 0.0080 0.0183 0.0000 | 0.46 | 1.996 | 18 |
| 15 | Cl 5 | 0.0005 0.0063 0.0190 | 0.46 | 3.950 | 17 |
| 16 | Cl 6 | 0.0200 0.0000 −0.0000 | 0.34 | 1.687 | 16 |
| 17 | Cl 6 | 0.0080 0.0183 0.0000 | 0.80 | 4.537 | 17 |
| 18 | Cl 6 | 0.0005 0.0063 0.0190 | 0.61 | 3.740 | 17 |
| 19 | Cl 7 | 0.0200 0.0000 −0.0000 | 0.30 | 1.298 | 21 |
| 20 | Cl 7 | 0.0080 0.0183 0.0000 | 0.35 | 1.720 | 16 |
| 21 | Cl 7 | 0.0005 0.0063 0.0190 | 0.72 | 3.730 | 18 |
| 22 | Cl 8 | 0.0200 0.0000 −0.0000 | 0.23 | 1.670 | 17 |
| 23 | Cl 8 | 0.0080 0.0183 0.0000 | 0.37 | 3.978 | 16 |
| 24 | Cl 8 | 0.0005 0.0063 0.0190 | 0.23 | 3.515 | 17 |
| 25 | Cl 9 | 0.0200 0.0000 −0.0000 | 1.38 | 6.897 | 16 |
| 26 | Cl 9 | 0.0080 0.0183 0.0000 | −0.12 | 2.418 | 16 |
| 27 | Cl 9 | 0.0005 0.0063 0.0190 | 0.14 | 0.567 | 17 |
| 28 | Cl 10 | 0.0200 0.0000 −0.0000 | 1.24 | 5.512 | 17 |
| 29 | Cl 10 | 0.0080 0.0183 0.0000 | 0.52 | 2.044 | 17 |
| 30 | Cl 10 | 0.0005 0.0063 0.0190 | 0.32 | 1.895 | 16 |
| 31 | Cl 11 | 0.0200 0.0000 −0.0000 | 0.43 | 1.932 | 17 |
| 32 | Cl 11 | 0.0080 0.0183 0.0000 | 1.24 | 4.718 | 18 |
| 33 | Cl 11 | 0.0005 0.0063 0.0190 | 0.99 | 3.695 | 16 |
| 34 | Cl 12 | 0.0200 0.0000 −0.0000 | 0.22 | 1.338 | 16 |
| 35 | Cl 12 | 0.0080 0.0183 0.0000 | 0.37 | 2.187 | 17 |
| 36 | Cl 12 | 0.0005 0.0063 0.0190 | 0.74 | 3.849 | 17 |
| 37 | Cl 13 | 0.0200 0.0000 −0.0000 | 0.31 | 1.481 | 5 |
| 38 | Cl 13 | 0.0080 0.0183 0.0000 | 0.54 | 2.461 | 17 |
| 39 | Cl 13 | 0.0005 0.0063 0.0190 | 0.76 | 4.070 | 17 |
| 40 | Cl 14 | 0.0200 0.0000 −0.0000 | 1.06 | 5.932 | 16 |
| 41 | Cl 14 | 0.0080 0.0183 0.0000 | 0.37 | 2.045 | 19 |
| 42 | Cl 14 | 0.0005 0.0063 0.0190 | 0.58 | 2.167 | 17 |
| 43 | Cl 15 | 0.0200 0.0000 −0.0000 | 1.16 | 5.999 | 18 |
| 44 | Cl 15 | 0.0080 0.0183 0.0000 | 0.77 | 2.331 | 17 |
| 45 | Cl 15 | 0.0005 0.0063 0.0190 | 0.23 | 0.972 | 17 |
| 46 | Cl 16 | 0.0200 0.0000 −0.0000 | 0.38 | 1.301 | 17 |
| 47 | Cl 16 | 0.0080 0.0183 0.0000 | 1.13 | 4.512 | 15 |
| 48 | Cl 16 | 0.0005 0.0063 0.0190 | 1.00 | 3.733 | 16 |
| 49 | Cl 17 | 0.0200 0.0000 −0.0000 | 0.18 | 1.280 | 17 |
| 50 | Cl 17 | 0.0080 0.0183 0.0000 | 0.35 | 1.705 | 16 |
| 51 | Cl 17 | 0.0005 0.0063 0.0190 | 0.70 | 3.408 | 17 |
| 52 | Cl 18 | 0.0200 0.0000 −0.0000 | 0.27 | 1.872 | 18 |
| 53 | Cl 18 | 0.0080 0.0183 0.0000 | 0.77 | 5.111 | 17 |
| 54 | Cl 18 | 0.0005 0.0063 0.0190 | 0.50 | 3.718 | 18 |
| 55 | Cl 19 | 0.0200 0.0000 −0.0000 | 0.37 | 1.688 | 16 |
| 56 | Cl 19 | 0.0080 0.0183 0.0000 | 0.37 | 2.184 | 16 |
| 57 | Cl 19 | 0.0005 0.0063 0.0190 | 1.06 | 3.930 | 16 |
| 58 | Cl 20 | 0.0200 0.0000 −0.0000 | 0.22 | 1.500 | 18 |
| 59 | Cl 20 | 0.0080 0.0183 0.0000 | 1.09 | 5.035 | 17 |
| 60 | Cl 20 | 0.0005 0.0063 0.0190 | 0.86 | 4.304 | 18 |
| 61 | Cl 21 | 0.0200 0.0000 −0.0000 | 1.18 | 5.924 | 16 |
| 62 | Cl 21 | 0.0080 0.0183 0.0000 | 0.25 | 2.271 | 16 |
| 63 | Cl 21 | 0.0005 0.0063 0.0190 | 0.19 | 0.702 | 17 |
| 64 | Cl 22 | 0.0200 0.0000 −0.0000 | 1.55 | 7.290 | 17 |
| 65 | Cl 22 | 0.0080 0.0183 0.0000 | 0.26 | 1.805 | 17 |
| 66 | Cl 22 | 0.0005 0.0063 0.0190 | 0.72 | 1.610 | 17 |
| 67 | Cl 23 | 0.0200 0.0000 −0.0000 | 0.34 | 1.668 | 17 |
| 68 | Cl 23 | 0.0080 0.0183 0.0000 | 1.16 | 4.806 | 18 |
| 69 | Cl 23 | 0.0005 0.0063 0.0190 | 0.92 | 4.050 | 15 |
| 70 | Cl 24 | 0.0200 0.0000 −0.0000 | 0.38 | 1.555 | 17 |
| 71 | Cl 24 | 0.0080 0.0183 0.0000 | 0.43 | 2.380 | 18 |
| 72 | Cl 24 | 0.0005 0.0063 0.0190 | 0.82 | 3.487 | 15 |
| 73 | Cl 25 | 0.0200 0.0000 −0.0000 | 0.34 | 1.494 | 16 |
| 74 | Cl 25 | 0.0080 0.0183 0.0000 | 0.44 | 2.539 | 17 |
| 75 | Cl 25 | 0.0005 0.0063 0.0190 | 0.98 | 3.983 | 17 |
| 76 | Cl 26 | 0.0200 0.0000 −0.0000 | 1.44 | 7.457 | 16 |
| 77 | Cl 26 | 0.0080 0.0183 0.0000 | 0.14 | 1.777 | 16 |
| 78 | Cl 26 | 0.0005 0.0063 0.0190 | −0.23 | 1.910 | 16 |
| 79 | Cl 27 | 0.0200 0.0000 −0.0000 | 0.83 | 4.219 | 16 |
| 80 | Cl 27 | 0.0080 0.0183 0.0000 | 0.23 | 2.018 | 15 |
| 81 | Cl 27 | 0.0005 0.0063 0.0190 | 0.31 | 1.502 | 16 |
| 82 | Cl 28 | 0.0200 0.0000 −0.0000 | 0.23 | 1.219 | 19 |
| 83 | Cl 28 | 0.0080 0.0183 0.0000 | 1.19 | 5.140 | 18 |
| 84 | Cl 28 | 0.0005 0.0063 0.0190 | 1.04 | 4.255 | 18 |
| 85 | Cl 29 | 0.0200 0.0000 −0.0000 | 0.31 | 1.684 | 17 |
| 86 | Cl 29 | 0.0080 0.0183 0.0000 | 0.25 | 2.078 | 16 |
| 87 | Cl 29 | 0.0005 0.0063 0.0190 | 0.88 | 3.800 | 16 |
| 88 | Cl 30 | 0.0200 0.0000 −0.0000 | 0.27 | 1.528 | 17 |
| 89 | Cl 30 | 0.0080 0.0183 0.0000 | 1.00 | 5.373 | 15 |
| 90 | Cl 30 | 0.0005 0.0063 0.0190 | 0.90 | 4.117 | 18 |
| 91 | Cl 31 | 0.0200 0.0000 −0.0000 | 0.29 | 1.489 | 17 |
| 92 | Cl 31 | 0.0080 0.0183 0.0000 | 0.59 | 1.956 | 18 |
| 93 | Cl 31 | 0.0005 0.0063 0.0190 | 0.66 | 3.713 | 17 |
| 94 | Cl 32 | 0.0200 0.0000 −0.0000 | 0.27 | 1.144 | 17 |
| 95 | Cl 32 | 0.0080 0.0183 0.0000 | 0.99 | 4.927 | 17 |
| 96 | Cl 32 | 0.0005 0.0063 0.0190 | 0.78 | 4.152 | 18 |
| 97 | Cl 33 | 0.0200 0.0000 −0.0000 | 0.92 | 4.694 | 18 |
| 98 | Cl 33 | 0.0080 0.0183 0.0000 | 0.53 | 2.342 | 17 |
| 99 | Cl 33 | 0.0005 0.0063 0.0190 | 0.17 | 1.628 | 18 |
| 100 | Cl 34 | 0.0200 0.0000 −0.0000 | 1.08 | 5.281 | 17 |
| 101 | Cl 34 | 0.0080 0.0183 0.0000 | 0.51 | 2.144 | 16 |
| 102 | Cl 34 | 0.0005 0.0063 0.0190 | 0.27 | 2.066 | 15 |
| 103 | Cl 35 | 0.0200 0.0000 −0.0000 | 0.34 | 1.808 | 15 |
| 104 | Cl 35 | 0.0080 0.0183 0.0000 | 0.90 | 5.064 | 18 |
| 105 | Cl 35 | 0.0005 0.0063 0.0190 | 0.73 | 4.040 | 19 |
| 106 | Cl 36 | 0.0200 0.0000 −0.0000 | 0.46 | 1.609 | 18 |
| 107 | Cl 36 | 0.0080 0.0183 0.0000 | 0.67 | 2.509 | 17 |
| 108 | Cl 36 | 0.0005 0.0063 0.0190 | 0.64 | 3.989 | 5 |
| 109 | Ca 37 | 0.0200 0.0000 −0.0000 | 1.14 | 5.781 | 15 |
| 110 | Ca 37 | 0.0080 0.0183 0.0000 | 1.34 | 6.513 | 16 |
| 111 | Ca 37 | 0.0005 0.0063 0.0190 | 1.32 | 6.412 | 17 |
| 112 | Ca 38 | 0.0200 0.0000 −0.0000 | 1.21 | 5.924 | 17 |
| 113 | Ca 38 | 0.0080 0.0183 0.0000 | 1.24 | 6.239 | 16 |
| 114 | Ca 38 | 0.0005 0.0063 0.0190 | 1.26 | 6.499 | 18 |
| 115 | Ca 39 | 0.0200 0.0000 −0.0000 | 1.50 | 7.436 | 17 |
| 116 | Ca 39 | 0.0080 0.0183 0.0000 | 1.42 | 6.089 | 17 |
| 117 | Ca 39 | 0.0005 0.0063 0.0190 | 1.15 | 5.650 | 17 |
| 118 | Ca 40 | 0.0200 0.0000 −0.0000 | 1.03 | 5.013 | 17 |
| 119 | Ca 40 | 0.0080 0.0183 0.0000 | 1.32 | 6.295 | 17 |
| 120 | Ca 40 | 0.0005 0.0063 0.0190 | 1.32 | 6.474 | 17 |
| 121 | Rb 41 | 0.0200 0.0000 −0.0000 | 0.41 | 2.125 | 19 |
| 122 | Rb 41 | 0.0080 0.0183 0.0000 | 0.30 | 1.430 | 18 |
| 123 | Rb 41 | 0.0005 0.0063 0.0190 | 0.28 | 1.431 | 18 |
| 124 | Rb 42 | 0.0200 0.0000 −0.0000 | 0.18 | 1.369 | 17 |
| 125 | Rb 42 | 0.0080 0.0183 0.0000 | 0.31 | 1.729 | 16 |
| 126 | Rb 42 | 0.0005 0.0063 0.0190 | 0.27 | 1.450 | 18 |
| 127 | Rb 43 | 0.0200 0.0000 −0.0000 | 0.21 | 1.372 | 18 |
| 128 | Rb 43 | 0.0080 0.0183 0.0000 | 0.30 | 1.749 | 16 |
| 129 | Rb 43 | 0.0005 0.0063 0.0190 | 0.24 | 1.818 | 17 |
| 130 | Rb 44 | 0.0200 0.0000 −0.0000 | 0.37 | 2.180 | 17 |
| 131 | Rb 44 | 0.0080 0.0183 0.0000 | 0.39 | 1.726 | 18 |
| 132 | Rb 44 | 0.0005 0.0063 0.0190 | 0.34 | 1.688 | 17 |
| 133 | Rb 45 | 0.0200 0.0000 −0.0000 | 0.52 | 1.919 | 5 |
| 134 | Rb 45 | 0.0080 0.0183 0.0000 | 0.38 | 1.632 | 18 |
| 135 | Rb 45 | 0.0005 0.0063 0.0190 | 0.30 | 1.495 | 18 |
| 136 | Rb 46 | 0.0200 0.0000 −0.0000 | 0.30 | 1.254 | 18 |
| 137 | Rb 46 | 0.0080 0.0183 0.0000 | 0.36 | 1.764 | 18 |
| 138 | Rb 46 | 0.0005 0.0063 0.0190 | 0.44 | 1.890 | 16 |
| 139 | Rb 47 | 0.0200 0.0000 −0.0000 | 0.23 | 1.262 | 17 |
| 140 | Rb 47 | 0.0080 0.0183 0.0000 | 0.32 | 1.377 | 16 |
| 141 | Rb 47 | 0.0005 0.0063 0.0190 | 0.36 | 1.842 | 18 |
| 142 | Rb 48 | 0.0200 0.0000 −0.0000 | 0.34 | 2.202 | 16 |
| 143 | Rb 48 | 0.0080 0.0183 0.0000 | 0.22 | 1.439 | 16 |
| 144 | Rb 48 | 0.0005 0.0063 0.0190 | 0.28 | 1.215 | 16 |
| 145 | Rb 49 | 0.0200 0.0000 −0.0000 | 0.35 | 2.131 | 16 |
| 146 | Rb 49 | 0.0080 0.0183 0.0000 | 0.23 | 1.394 | 5 |
| 147 | Rb 49 | 0.0005 0.0063 0.0190 | 0.30 | 1.391 | 18 |
| 148 | Rb 50 | 0.0200 0.0000 −0.0000 | 0.32 | 1.442 | 17 |
| 149 | Rb 50 | 0.0080 0.0183 0.0000 | 0.33 | 1.479 | 17 |
| 150 | Rb 50 | 0.0005 0.0063 0.0190 | 0.45 | 1.961 | 17 |
| 151 | Rb 51 | 0.0200 0.0000 −0.0000 | 0.31 | 1.355 | 17 |
| 152 | Rb 51 | 0.0080 0.0183 0.0000 | 0.25 | 1.587 | 17 |
| 153 | Rb 51 | 0.0005 0.0063 0.0190 | 0.38 | 1.823 | 17 |
| 154 | Rb 52 | 0.0200 0.0000 −0.0000 | 0.46 | 2.025 | 16 |
| 155 | Rb 52 | 0.0080 0.0183 0.0000 | 0.35 | 1.729 | 17 |
| 156 | Rb 52 | 0.0005 0.0063 0.0190 | 0.25 | 1.575 | 18 |
| 157 | Sr 53 | 0.0200 0.0000 −0.0000 | 1.06 | 5.446 | 16 |
| 158 | Sr 53 | 0.0080 0.0183 0.0000 | 1.19 | 6.581 | 17 |
| 159 | Sr 53 | 0.0005 0.0063 0.0190 | 1.22 | 6.454 | 16 |
| 160 | Sr 54 | 0.0200 0.0000 −0.0000 | 1.45 | 7.026 | 20 |
| 161 | Sr 54 | 0.0080 0.0183 0.0000 | 1.41 | 7.101 | 17 |
| 162 | Sr 54 | 0.0005 0.0063 0.0190 | 1.37 | 6.420 | 17 |
| 163 | Sr 55 | 0.0200 0.0000 −0.0000 | 1.44 | 7.404 | 18 |
| 164 | Sr 55 | 0.0080 0.0183 0.0000 | 1.14 | 6.460 | 19 |
| 165 | Sr 55 | 0.0005 0.0063 0.0190 | 1.18 | 6.083 | 18 |
| 166 | Sr 56 | 0.0200 0.0000 −0.0000 | 1.46 | 7.148 | 17 |
| 167 | Sr 56 | 0.0080 0.0183 0.0000 | 1.48 | 6.499 | 17 |
| 168 | Sr 56 | 0.0005 0.0063 0.0190 | 1.38 | 6.471 | 16 |
| 169 | Cd 57 | 0.0200 0.0000 −0.0000 | 1.14 | 5.617 | 5 |
| 170 | Cd 57 | 0.0080 0.0183 0.0000 | 1.18 | 5.880 | 17 |
| 171 | Cd 57 | 0.0005 0.0063 0.0190 | 0.92 | 4.796 | 19 |
| 172 | Cd 58 | 0.0200 0.0000 −0.0000 | 0.72 | 3.614 | 17 |
| 173 | Cd 58 | 0.0080 0.0183 0.0000 | 1.05 | 5.365 | 16 |
| 174 | Cd 58 | 0.0005 0.0063 0.0190 | 1.18 | 6.071 | 5 |
| 175 | Cd 59 | 0.0200 0.0000 −0.0000 | 0.82 | 4.251 | 17 |
| 176 | Cd 59 | 0.0080 0.0183 0.0000 | 1.06 | 5.363 | 18 |
| 177 | Cd 59 | 0.0005 0.0063 0.0190 | 1.28 | 5.497 | 16 |
| 178 | Cd 60 | 0.0200 0.0000 −0.0000 | 0.72 | 3.716 | 15 |
| 179 | Cd 60 | 0.0080 0.0183 0.0000 | 1.01 | 4.856 | 18 |
| 180 | Cd 60 | 0.0005 0.0063 0.0190 | 1.34 | 6.399 | 18 |
| 181 | Cl 1 | −0.0200 −0.0000 0.0000 | 0.43 | 1.617 | 17 |
| 182 | Cl 1 | −0.0080 −0.0183 −0.0000 | 0.50 | 2.297 | 18 |
| 183 | Cl 1 | −0.0005 −0.0063 −0.0190 | 0.71 | 3.058 | 18 |
| 184 | Cl 2 | −0.0200 −0.0000 0.0000 | 0.95 | 4.664 | 16 |
| 185 | Cl 2 | −0.0080 −0.0183 −0.0000 | 0.40 | 1.896 | 17 |
| 186 | Cl 2 | −0.0005 −0.0063 −0.0190 | 0.26 | 1.716 | 18 |
| 187 | Cl 3 | −0.0200 −0.0000 0.0000 | 1.48 | 7.087 | 16 |
| 188 | Cl 3 | −0.0080 −0.0183 −0.0000 | −0.08 | 2.802 | 17 |
| 189 | Cl 3 | −0.0005 −0.0063 −0.0190 | −0.00 | 0.419 | 17 |
| 190 | Cl 4 | −0.0200 −0.0000 0.0000 | 0.16 | 1.210 | 17 |
| 191 | Cl 4 | −0.0080 −0.0183 −0.0000 | 1.08 | 4.939 | 17 |
| 192 | Cl 4 | −0.0005 −0.0063 −0.0190 | 0.89 | 4.245 | 18 |
| 193 | Cl 5 | −0.0200 −0.0000 0.0000 | 0.31 | 1.480 | 17 |
| 194 | Cl 5 | −0.0080 −0.0183 −0.0000 | 0.34 | 2.035 | 17 |
| 195 | Cl 5 | −0.0005 −0.0063 −0.0190 | 1.15 | 4.115 | 17 |
| 196 | Cl 6 | −0.0200 −0.0000 0.0000 | 0.34 | 1.757 | 17 |
| 197 | Cl 6 | −0.0080 −0.0183 −0.0000 | 1.01 | 4.525 | 17 |
| 198 | Cl 6 | −0.0005 −0.0063 −0.0190 | 0.90 | 3.782 | 17 |
| 199 | Cl 7 | −0.0200 −0.0000 0.0000 | 0.21 | 1.260 | 5 |
| 200 | Cl 7 | −0.0080 −0.0183 −0.0000 | 0.33 | 1.716 | 16 |
| 201 | Cl 7 | −0.0005 −0.0063 −0.0190 | 0.74 | 3.577 | 15 |
| 202 | Cl 8 | −0.0200 −0.0000 0.0000 | 0.42 | 1.590 | 17 |
| 203 | Cl 8 | −0.0080 −0.0183 −0.0000 | 1.22 | 3.996 | 19 |
| 204 | Cl 8 | −0.0005 −0.0063 −0.0190 | 1.16 | 3.396 | 19 |
| 205 | Cl 9 | −0.0200 −0.0000 0.0000 | 1.36 | 6.878 | 17 |
| 206 | Cl 9 | −0.0080 −0.0183 −0.0000 | 1.09 | 2.420 | 17 |
| 207 | Cl 9 | −0.0005 −0.0063 −0.0190 | 0.10 | 0.618 | 17 |
| 208 | Cl 10 | −0.0200 −0.0000 0.0000 | 0.98 | 5.545 | 18 |
| 209 | Cl 10 | −0.0080 −0.0183 −0.0000 | 0.30 | 2.030 | 18 |
| 210 | Cl 10 | −0.0005 −0.0063 −0.0190 | 0.46 | 2.026 | 18 |
| 211 | Cl 11 | −0.0200 −0.0000 0.0000 | 0.33 | 1.878 | 19 |
| 212 | Cl 11 | −0.0080 −0.0183 −0.0000 | 0.65 | 4.858 | 16 |
| 213 | Cl 11 | −0.0005 −0.0063 −0.0190 | 0.46 | 3.581 | 15 |
| 214 | Cl 12 | −0.0200 −0.0000 0.0000 | 0.31 | 1.357 | 16 |
| 215 | Cl 12 | −0.0080 −0.0183 −0.0000 | 0.51 | 2.194 | 16 |
| 216 | Cl 12 | −0.0005 −0.0063 −0.0190 | 0.83 | 3.975 | 16 |
| 217 | Cl 13 | −0.0200 −0.0000 0.0000 | 0.29 | 1.492 | 16 |
| 218 | Cl 13 | −0.0080 −0.0183 −0.0000 | 0.44 | 2.465 | 16 |
| 219 | Cl 13 | −0.0005 −0.0063 −0.0190 | 0.84 | 3.889 | 17 |
| 220 | Cl 14 | −0.0200 −0.0000 0.0000 | 1.29 | 5.844 | 18 |
| 221 | Cl 14 | −0.0080 −0.0183 −0.0000 | 0.45 | 2.122 | 16 |
| 222 | Cl 14 | −0.0005 −0.0063 −0.0190 | 0.27 | 2.130 | 18 |
| 223 | Cl 15 | −0.0200 −0.0000 0.0000 | 1.21 | 5.931 | 15 |
| 224 | Cl 15 | −0.0080 −0.0183 −0.0000 | 0.14 | 2.253 | 18 |
| 225 | Cl 15 | −0.0005 −0.0063 −0.0190 | 0.17 | 1.062 | 16 |
| 226 | Cl 16 | −0.0200 −0.0000 0.0000 | 0.14 | 1.316 | 5 |
| 227 | Cl 16 | −0.0080 −0.0183 −0.0000 | 0.66 | 4.448 | 17 |
| 228 | Cl 16 | −0.0005 −0.0063 −0.0190 | 0.52 | 3.835 | 17 |
| 229 | Cl 17 | −0.0200 −0.0000 0.0000 | 0.31 | 1.295 | 14 |
| 230 | Cl 17 | −0.0080 −0.0183 −0.0000 | 0.31 | 1.642 | 16 |
| 231 | Cl 17 | −0.0005 −0.0063 −0.0190 | 0.67 | 3.455 | 18 |
| 232 | Cl 18 | −0.0200 −0.0000 0.0000 | 0.51 | 1.954 | 18 |
| 233 | Cl 18 | −0.0080 −0.0183 −0.0000 | 1.25 | 4.994 | 17 |
| 234 | Cl 18 | −0.0005 −0.0063 −0.0190 | 1.00 | 3.787 | 18 |
| 235 | Cl 19 | −0.0200 −0.0000 0.0000 | 0.29 | 1.685 | 16 |
| 236 | Cl 19 | −0.0080 −0.0183 −0.0000 | 0.52 | 2.243 | 17 |
| 237 | Cl 19 | −0.0005 −0.0063 −0.0190 | 0.48 | 3.815 | 16 |
| 238 | Cl 20 | −0.0200 −0.0000 0.0000 | 0.35 | 1.365 | 17 |
| 239 | Cl 20 | −0.0080 −0.0183 −0.0000 | 0.96 | 5.231 | 17 |
| 240 | Cl 20 | −0.0005 −0.0063 −0.0190 | 0.82 | 4.160 | 17 |
| 241 | Cl 21 | −0.0200 −0.0000 0.0000 | 1.19 | 5.976 | 16 |
| 242 | Cl 21 | −0.0080 −0.0183 −0.0000 | 0.66 | 2.274 | 18 |
| 243 | Cl 21 | −0.0005 −0.0063 −0.0190 | 0.11 | 0.792 | 5 |
| 244 | Cl 22 | −0.0200 −0.0000 0.0000 | 1.36 | 7.272 | 16 |
| 245 | Cl 22 | −0.0080 −0.0183 −0.0000 | 0.47 | 1.820 | 16 |
| 246 | Cl 22 | −0.0005 −0.0063 −0.0190 | −0.04 | 1.773 | 17 |
| 247 | Cl 23 | −0.0200 −0.0000 0.0000 | 0.31 | 1.618 | 16 |
| 248 | Cl 23 | −0.0080 −0.0183 −0.0000 | 0.78 | 4.893 | 17 |
| 249 | Cl 23 | −0.0005 −0.0063 −0.0190 | 0.65 | 3.859 | 16 |
| 250 | Cl 24 | −0.0200 −0.0000 0.0000 | 0.23 | 1.544 | 15 |
| 251 | Cl 24 | −0.0080 −0.0183 −0.0000 | 0.51 | 2.390 | 16 |
| 252 | Cl 24 | −0.0005 −0.0063 −0.0190 | 0.58 | 3.586 | 17 |
| 253 | Cl 25 | −0.0200 −0.0000 0.0000 | 0.28 | 1.604 | 18 |
| 254 | Cl 25 | −0.0080 −0.0183 −0.0000 | 0.57 | 2.540 | 19 |
| 255 | Cl 25 | −0.0005 −0.0063 −0.0190 | 0.60 | 3.978 | 18 |
| 256 | Cl 26 | −0.0200 −0.0000 0.0000 | 1.52 | 7.401 | 16 |
| 257 | Cl 26 | −0.0080 −0.0183 −0.0000 | 0.55 | 1.754 | 17 |
| 258 | Cl 26 | −0.0005 −0.0063 −0.0190 | 0.97 | 1.825 | 16 |
| 259 | Cl 27 | −0.0200 −0.0000 0.0000 | 0.88 | 4.339 | 18 |
| 260 | Cl 27 | −0.0080 −0.0183 −0.0000 | 0.57 | 2.069 | 16 |
| 261 | Cl 27 | −0.0005 −0.0063 −0.0190 | 0.27 | 1.455 | 16 |
| 262 | Cl 28 | −0.0200 −0.0000 0.0000 | 0.25 | 1.216 | 17 |
| 263 | Cl 28 | −0.0080 −0.0183 −0.0000 | 0.84 | 5.023 | 18 |
| 264 | Cl 28 | −0.0005 −0.0063 −0.0190 | 0.68 | 4.326 | 18 |
| 265 | Cl 29 | −0.0200 −0.0000 0.0000 | 0.35 | 1.626 | 16 |
| 266 | Cl 29 | −0.0080 −0.0183 −0.0000 | 0.56 | 2.055 | 18 |
| 267 | Cl 29 | −0.0005 −0.0063 −0.0190 | 0.65 | 3.845 | 17 |
| 268 | Cl 30 | −0.0200 −0.0000 0.0000 | 0.34 | 1.555 | 15 |
| 269 | Cl 30 | −0.0080 −0.0183 −0.0000 | 1.11 | 5.267 | 16 |
| 270 | Cl 30 | −0.0005 −0.0063 −0.0190 | 0.79 | 4.337 | 17 |
| 271 | Cl 31 | −0.0200 −0.0000 0.0000 | 0.28 | 1.399 | 17 |
| 272 | Cl 31 | −0.0080 −0.0183 −0.0000 | 0.19 | 1.937 | 16 |
| 273 | Cl 31 | −0.0005 −0.0063 −0.0190 | 0.82 | 3.681 | 18 |
| 274 | Cl 32 | −0.0200 −0.0000 0.0000 | 0.19 | 1.184 | 15 |
| 275 | Cl 32 | −0.0080 −0.0183 −0.0000 | 1.02 | 5.090 | 18 |
| 276 | Cl 32 | −0.0005 −0.0063 −0.0190 | 0.85 | 4.033 | 18 |
| 277 | Cl 33 | −0.0200 −0.0000 0.0000 | 0.92 | 4.590 | 15 |
| 278 | Cl 33 | −0.0080 −0.0183 −0.0000 | 0.40 | 2.329 | 16 |
| 279 | Cl 33 | −0.0005 −0.0063 −0.0190 | 0.50 | 1.685 | 17 |
| 280 | Cl 34 | −0.0200 −0.0000 0.0000 | 1.01 | 5.170 | 15 |
| 281 | Cl 34 | −0.0080 −0.0183 −0.0000 | 0.34 | 2.140 | 15 |
| 282 | Cl 34 | −0.0005 −0.0063 −0.0190 | 0.58 | 2.178 | 17 |
| 283 | Cl 35 | −0.0200 −0.0000 0.0000 | 0.37 | 1.792 | 17 |
| 284 | Cl 35 | −0.0080 −0.0183 −0.0000 | 1.15 | 5.207 | 18 |
| 285 | Cl 35 | −0.0005 −0.0063 −0.0190 | 0.89 | 4.033 | 17 |
| 286 | Cl 36 | −0.0200 −0.0000 0.0000 | 0.17 | 1.574 | 5 |
| 287 | Cl 36 | −0.0080 −0.0183 −0.0000 | 0.34 | 2.523 | 19 |
| 288 | Cl 36 | −0.0005 −0.0063 −0.0190 | 0.97 | 4.057 | 18 |
| 289 | Ca 37 | −0.0200 −0.0000 0.0000 | 1.15 | 5.779 | 5 |
| 290 | Ca 37 | −0.0080 −0.0183 −0.0000 | 1.27 | 6.542 | 17 |
| 291 | Ca 37 | −0.0005 −0.0063 −0.0190 | 1.23 | 6.410 | 16 |
| 292 | Ca 38 | −0.0200 −0.0000 0.0000 | 1.16 | 5.927 | 16 |
| 293 | Ca 38 | −0.0080 −0.0183 −0.0000 | 1.24 | 6.259 | 18 |
| 294 | Ca 38 | −0.0005 −0.0063 −0.0190 | 1.32 | 6.446 | 16 |
| 295 | Ca 39 | −0.0200 −0.0000 0.0000 | 1.48 | 7.444 | 17 |
| 296 | Ca 39 | −0.0080 −0.0183 −0.0000 | 1.02 | 6.099 | 16 |
| 297 | Ca 39 | −0.0005 −0.0063 −0.0190 | 1.12 | 5.687 | 16 |
| 298 | Ca 40 | −0.0200 −0.0000 0.0000 | 0.97 | 4.986 | 17 |
| 299 | Ca 40 | −0.0080 −0.0183 −0.0000 | 1.18 | 6.270 | 15 |
| 300 | Ca 40 | −0.0005 −0.0063 −0.0190 | 1.26 | 6.469 | 16 |
| 301 | Rb 41 | −0.0200 −0.0000 0.0000 | 0.44 | 2.110 | 17 |
| 302 | Rb 41 | −0.0080 −0.0183 −0.0000 | 0.28 | 1.467 | 17 |
| 303 | Rb 41 | −0.0005 −0.0063 −0.0190 | 0.29 | 1.408 | 17 |
| 304 | Rb 42 | −0.0200 −0.0000 0.0000 | 0.36 | 1.361 | 18 |
| 305 | Rb 42 | −0.0080 −0.0183 −0.0000 | 0.37 | 1.692 | 17 |
| 306 | Rb 42 | −0.0005 −0.0063 −0.0190 | 0.31 | 1.472 | 17 |
| 307 | Rb 43 | −0.0200 −0.0000 0.0000 | 0.33 | 1.358 | 18 |
| 308 | Rb 43 | −0.0080 −0.0183 −0.0000 | 0.40 | 1.754 | 18 |
| 309 | Rb 43 | −0.0005 −0.0063 −0.0190 | 0.48 | 1.777 | 17 |
| 310 | Rb 44 | −0.0200 −0.0000 0.0000 | 0.50 | 2.153 | 16 |
| 311 | Rb 44 | −0.0080 −0.0183 −0.0000 | 0.29 | 1.693 | 17 |
| 312 | Rb 44 | −0.0005 −0.0063 −0.0190 | 0.33 | 1.700 | 17 |
| 313 | Rb 45 | −0.0200 −0.0000 0.0000 | 0.23 | 1.933 | 15 |
| 314 | Rb 45 | −0.0080 −0.0183 −0.0000 | 0.27 | 1.676 | 16 |
| 315 | Rb 45 | −0.0005 −0.0063 −0.0190 | 0.30 | 1.494 | 17 |
| 316 | Rb 46 | −0.0200 −0.0000 0.0000 | 0.19 | 1.233 | 18 |
| 317 | Rb 46 | −0.0080 −0.0183 −0.0000 | 0.33 | 1.724 | 18 |
| 318 | Rb 46 | −0.0005 −0.0063 −0.0190 | 0.31 | 1.956 | 16 |
| 319 | Rb 47 | −0.0200 −0.0000 0.0000 | 0.27 | 1.253 | 18 |
| 320 | Rb 47 | −0.0080 −0.0183 −0.0000 | 0.23 | 1.423 | 16 |
| 321 | Rb 47 | −0.0005 −0.0063 −0.0190 | 0.37 | 1.791 | 17 |
| 322 | Rb 48 | −0.0200 −0.0000 0.0000 | 0.52 | 2.172 | 18 |
| 323 | Rb 48 | −0.0080 −0.0183 −0.0000 | 0.35 | 1.425 | 17 |
| 324 | Rb 48 | −0.0005 −0.0063 −0.0190 | 0.21 | 1.245 | 18 |
| 325 | Rb 49 | −0.0200 −0.0000 0.0000 | 0.49 | 2.116 | 17 |
| 326 | Rb 49 | −0.0080 −0.0183 −0.0000 | 0.32 | 1.425 | 16 |
| 327 | Rb 49 | −0.0005 −0.0063 −0.0190 | 0.23 | 1.402 | 15 |
| 328 | Rb 50 | −0.0200 −0.0000 0.0000 | 0.26 | 1.451 | 18 |
| 329 | Rb 50 | −0.0080 −0.0183 −0.0000 | 0.25 | 1.455 | 18 |
| 330 | Rb 50 | −0.0005 −0.0063 −0.0190 | 0.33 | 2.005 | 15 |
| 331 | Rb 51 | −0.0200 −0.0000 0.0000 | 0.22 | 1.356 | 16 |
| 332 | Rb 51 | −0.0080 −0.0183 −0.0000 | 0.39 | 1.612 | 16 |
| 333 | Rb 51 | −0.0005 −0.0063 −0.0190 | 0.34 | 1.779 | 17 |
| 334 | Rb 52 | −0.0200 −0.0000 0.0000 | 0.34 | 2.029 | 17 |
| 335 | Rb 52 | −0.0080 −0.0183 −0.0000 | 0.34 | 1.706 | 5 |
| 336 | Rb 52 | −0.0005 −0.0063 −0.0190 | 0.36 | 1.569 | 15 |
| 337 | Sr 53 | −0.0200 −0.0000 0.0000 | 1.12 | 5.443 | 16 |
| 338 | Sr 53 | −0.0080 −0.0183 −0.0000 | 1.44 | 6.586 | 19 |
| 339 | Sr 53 | −0.0005 −0.0063 −0.0190 | 1.35 | 6.463 | 16 |
| 340 | Sr 54 | −0.0200 −0.0000 0.0000 | 1.37 | 7.035 | 17 |
| 341 | Sr 54 | −0.0080 −0.0183 −0.0000 | 1.42 | 7.068 | 18 |
| 342 | Sr 54 | −0.0005 −0.0063 −0.0190 | 1.21 | 6.460 | 17 |
| 343 | Sr 55 | −0.0200 −0.0000 0.0000 | 1.51 | 7.370 | 17 |
| 344 | Sr 55 | −0.0080 −0.0183 −0.0000 | 1.44 | 6.424 | 18 |
| 345 | Sr 55 | −0.0005 −0.0063 −0.0190 | 1.25 | 6.092 | 17 |
| 346 | Sr 56 | −0.0200 −0.0000 0.0000 | 1.40 | 7.151 | 18 |
| 347 | Sr 56 | −0.0080 −0.0183 −0.0000 | 1.12 | 6.490 | 16 |
| 348 | Sr 56 | −0.0005 −0.0063 −0.0190 | 1.20 | 6.488 | 15 |
| 349 | Cd 57 | −0.0200 −0.0000 0.0000 | 1.12 | 5.704 | 17 |
| 350 | Cd 57 | −0.0080 −0.0183 −0.0000 | 1.18 | 5.935 | 17 |
| 351 | Cd 57 | −0.0005 −0.0063 −0.0190 | 1.03 | 4.876 | 18 |
| 352 | Cd 58 | −0.0200 −0.0000 0.0000 | 0.69 | 3.501 | 16 |
| 353 | Cd 58 | −0.0080 −0.0183 −0.0000 | 1.07 | 5.294 | 18 |
| 354 | Cd 58 | −0.0005 −0.0063 −0.0190 | 1.21 | 5.988 | 15 |
| 355 | Cd 59 | −0.0200 −0.0000 0.0000 | 0.88 | 4.228 | 5 |
| 356 | Cd 59 | −0.0080 −0.0183 −0.0000 | 1.10 | 5.423 | 5 |
| 357 | Cd 59 | −0.0005 −0.0063 −0.0190 | 0.88 | 5.313 | 19 |
| 358 | Cd 60 | −0.0200 −0.0000 0.0000 | 0.75 | 3.728 | 16 |
| 359 | Cd 60 | −0.0080 −0.0183 −0.0000 | 0.93 | 4.894 | 16 |
| 360 | Cd 60 | −0.0005 −0.0063 −0.0190 | 1.20 | 6.313 | 16 |

## The run that the report quotes

```
DAV:  10    -0.741955717773E+03    0.18279E-04   -0.43103E-04   912   0.437E-02    0.131E+00
DAV:  11    -0.741955659040E+03    0.58734E-04   -0.89412E-05   968   0.265E-02    0.105E+00
DAV:  12    -0.741955652721E+03    0.63182E-05   -0.29460E-05   928   0.130E-02    0.863E-01
DAV:  13    -0.741955643305E+03    0.94169E-05   -0.34456E-06   536   0.834E-03    0.790E-01
DAV:  14    -0.741955609753E+03    0.33551E-04   -0.40275E-05   768   0.194E-02    0.513E-01
DAV:  15    -0.741955597394E+03    0.12359E-04   -0.44973E-05   864   0.151E-02    0.212E-01
DAV:  16    -0.741955598554E+03   -0.11606E-05   -0.11646E-05   712   0.759E-03
   1 F= -.74195560E+03 E0= -.74195560E+03  d E =-.181807E-29
```

```
  FREE ENERGIE OF THE ION-ELECTRON SYSTEM (eV)
  ---------------------------------------------------
  free  energy   TOTEN  =      -741.95559855 eV

  energy  without entropy=     -741.95559855  energy(sigma->0) =     -741.95559855
 POSITION                                       TOTAL-FORCE (eV/Angst)
 -----------------------------------------------------------------------------------
      7.64357     11.53136     11.69880         0.005381     -0.000795      0.005122
     10.61757     13.08917      9.99734         0.002265      0.000057     -0.004482
      5.56790      5.00156     12.01382         0.003356     -0.036218      0.007316
     12.64946      8.13300      1.56256        -0.003651      0.006928      0.000115
      7.58446      7.48975      9.49132         0.000843     -0.003817      0.018089
     13.05956     10.43073      8.60776        -0.000750      0.006465      0.005697
     13.98343     16.15740     14.07305        -0.001905      0.000654      0.001365
      8.20222     10.80018      8.02263         0.005053      0.019584      0.017896
     10.87312      6.77782     11.57984        -0.000702      0.033792     -0.012334
     10.73576     10.45813     13.50114        -0.007306     -0.003195      0.004001
      8.22134      8.39995      0.85027        -0.002301     -0.016547     -0.008410
     13.89389     12.33558     11.91196         0.002068      0.002699      0.000181
      2.12864      4.13371      2.10031        -0.000023     -0.000964     -0.001436
      5.35682      6.15191      0.69200         0.006744     -0.000705     -0.007971
      5.21547     10.03173      2.65194         0.001139     -0.018052      0.004172
      7.73347      5.84185      6.18388         0.000063     -0.017723     -0.012633
      2.11596      0.34861      0.29380         0.003709     -0.002675     -0.000884
      7.79175      8.20751     13.45311         0.005671      0.011934      0.009000
      8.39444      9.11161      4.64729        -0.002001      0.003565     -0.015741
      3.84609      8.42207     12.61063         0.003753     -0.005878      0.000579
     10.51035     11.16927      2.18868         0.000782      0.010671     -0.006110
      5.45469      3.52426      4.08305         0.011808      0.008492     -0.023266
      2.94953      6.25764      5.50768         0.003239     -0.004018     -0.001580
      8.50407      5.08247      2.46222        -0.002119      0.001162     -0.002285
     12.69892     13.84085      6.86376         0.003423      0.009134     -0.016427
     10.63048      3.66983      5.41582        -0.147102      0.012062      0.025261
     10.65096      7.90934      7.34886        -0.000897      0.008608     -0.003333
      7.41973     15.12791     10.89476         0.000816     -0.009098     -0.006025
     12.80190      9.82612      4.99281         0.000741      0.008581     -0.009170
      7.60400     12.64564      4.10975         0.003006     -0.002499     -0.006635
      3.27948      6.76238      9.08356         0.000416     -0.009848      0.008428
      8.47219      1.30080      3.27258        -0.000657      0.006670      0.005577
      5.36169      8.76274      6.78039         0.002055     -0.003642      0.010067
      5.39247     12.90934      8.82274        -0.002712     -0.004408      0.009122
      8.54519      3.76521     10.00747         0.000670      0.005833      0.001480
      3.33099      2.64648      7.43382        -0.003491     -0.008199      0.015380
     13.17284     10.62694      2.41349        -0.000781     -0.004790     -0.002187
      7.85956     10.60090      2.40923        -0.001215      0.002485      0.003246
      8.04995      3.56480      4.69149         0.047674     -0.007956      0.015833
     13.31940     13.03969      9.37008        -0.000550     -0.003632      0.002170
      5.72686      4.58886      8.48773        -0.001228     -0.000642      0.001253
     11.11717     13.91132     13.20261         0.004137     -0.000618      0.000953
     10.27315      9.70102     10.31208         0.002897      0.001125      0.005567
     10.22684      2.53540      0.83064         0.004815     -0.003343     -0.000342
      5.76150     13.94651     13.43620        -0.006389     -0.000069     -0.000325
      5.72744      7.02362      3.82165        -0.004213      0.000941     -0.003347
      4.96433      2.38322      1.06496        -0.000495     -0.002528      0.001160
     10.35028     11.83472      5.78483         0.002231      0.001646     -0.002480
     10.73098      6.97929      3.97731         0.006380      0.001053     -0.001163
     11.17995      4.75709      8.40554         0.000683     -0.000174     -0.000585
      4.89402     11.85103      5.76281         0.000480      0.003685     -0.001645
      5.35605      9.77600     10.06893        -0.003065      0.000842      0.002604
      2.94303     10.60171     14.14217         0.001151      0.005071      0.002817
      8.20418      5.92138     11.80174        -0.001936      0.001192     -0.004735
      2.92324      5.89308     11.79621         0.001565      0.007291     -0.001078
      2.73212      3.51073      4.79232         0.055100     -0.012345     -0.013776
      7.86671      5.93480      0.01113        -0.001819      0.001182     -0.000259
     13.32376      8.32741      7.07283         0.000038     -0.002448     -0.000232
      7.97418     12.99501      9.52396         0.001781      0.002395     -0.012209
      7.99437      8.30777      7.07912         0.001377      0.001024     -0.001366
 -----------------------------------------------------------------------------------
    total drift:                                0.001484     -0.002687      0.002567
```

## Frequencies at the wave vectors that the supercell holds, in THz
